# HSE06 in a strained film for S370: Hg3Bi5Cl28

Its self-consistent runs, the preliminary ones and those for corrections included. Energies and band edges depend on the cutoff and k-points, and different programs and functionals share no zero. A gap that is reported also takes in k-points off these meshes
| Program | Functional | Cutoff (eV) | Cell | Å³/atom | k-points | Energy (eV) | Band edges on its mesh (eV) | Pressure (GPa) | Largest force (eV/Å) |
| --- | --- | --- | --- | --- | --- | --- | --- | --- | --- |
| Our DFT code | r2scan+rvv10 (spin) | 500 | Bi5Hg3Cl28 | 27.935 | 26 | −133862.46448 | 2.6566 3.6657 | −0.030 | 0.0014 |
| Our DFT code | r2scan+rvv10 (spin) | 500 | Bi5Hg3Cl28 | 28.215 | 26 | −133862.45676 | 2.5460 3.5570 | −0.168 | 0.0018 |
| Our DFT code | r2scan+rvv10 (spin) | 500 | Bi5Hg3Cl28 | 28.215 | 26 | −133862.45671 | 2.5611 3.5789 | −0.154 | 0.0012 |
| Our DFT code | r2scan+rvv10 (spin) | 500 | Bi5Hg3Cl28 | 28.215 | 26 | −133862.45571 | 2.5522 3.5657 | −0.160 | 0.0011 |
| Our DFT code | r2scan+rvv10 (spin) | 500 | Bi5Hg3Cl28 | 27.935 | 26 | −133862.46018 | 2.6656 3.6927 | −0.026 | 0.0021 |
| Our DFT code | r2scan+rvv10 (spin) | 500 | Bi5Hg3Cl28 | 27.935 | 26 | −133862.45816 | 2.6489 3.6483 | −0.063 | 0.0012 |
| Our DFT code | r2scan+rvv10 (spin) | 500 | Bi5Hg3Cl28 | 27.935 | 26 | −133862.46204 | 2.6531 3.6686 | −0.005 | 0.0026 |
| Our DFT code | r2scan+rvv10 (spin) | 500 | Bi5Hg3Cl28 | 27.765 | 26 | −133862.46187 | 2.7192 3.7261 | 0.080 | 0.0016 |
| Our DFT code | r2scan+rvv10 (spin) | 500 | Bi5Hg3Cl28 | 28.105 | 26 | −133862.45746 | 2.5978 3.6073 | −0.132 | 0.0018 |
| Our DFT code | r2scan+rvv10 (spin) | 500 | Bi5Hg3Cl28 | 27.776 | 26 | −133862.46184 | 2.7148 3.7221 | 0.076 | 0.0015 |
| Our DFT code | r2scan+rvv10 (spin) | 500 | Bi5Hg3Cl28 | 28.094 | 26 | −133862.45751 | 2.6021 3.6114 | −0.128 | 0.0020 |
| Our DFT code | hse06 (spin) | 500 | Bi5Hg3Cl28 | 27.935 | 6 | −133718.22238 | 2.0697 4.0697 |  |  |
| Our DFT code | r2scan+rvv10 (spin) | 500 | Bi5Hg3Cl28 | 27.776 | 26 | −133862.46184 | 2.7148 3.7221 |  |  |
| Our DFT code | r2scan+rvv10 (spin) | 500 | Bi5Hg3Cl28 | 27.935 | 26 | −133862.46448 | 2.6566 3.6657 |  |  |
| Our DFT code | r2scan+rvv10 (spin) | 500 | Bi5Hg3Cl28 | 28.094 | 26 | −133862.45751 | 2.6021 3.6113 |  |  |
| Our DFT code | hse06 (spin) | 500 | Bi5Hg3Cl28 | 27.776 | 6 | −133718.15570 | 2.1382 4.1182 |  |  |
| Our DFT code | hse06 (spin) | 500 | Bi5Hg3Cl28 | 27.935 | 6 | −133718.21478 | 2.0699 4.0658 |  |  |
| Our DFT code | hse06 (spin) | 500 | Bi5Hg3Cl28 | 28.094 | 6 | −133718.26473 | 2.0034 4.0157 |  |  |
